# Thermal conductivity of the lattice: Si3SnGeO9, polymorph S736

The nominal charges in Si3SnGeO9 are Si +4, Sn +2, Ge +4 and O -2.

Thermal conductivity of the lattice of polymorph S736, from three-phonon and isotope scattering in the learned potential (phono3py, relaxation times, with the terms between branches)
| T (K) | Mean over directions (W/(m K)) | Share from coherence between branches |
| --- | --- | --- |
| 100 | 9.67 | 1% |
| 200 | 4.55 | 6% |
| 300 | 3.19 | 12% |
| 600 | 2.04 | 32% |
| 900 | 1.71 | 45% |

At 300 K, in W/(m K)
| Mean | Error bar | Along a | Along b | Along c | Mean with 30 nm grains |
| --- | --- | --- | --- | --- | --- |
| 3.2 | ±1.0 | 3.85 | 3.57 | 2.56 | 1.93 |

Sources of the error bar of S736, added in quadrature
| Source | Arithmetic | Change (W/(m K)) |
| --- | --- | --- |
| Mesh, carried on to an endless one | (3.191 − 2.827)/(∛(216/84) − 1) | 0.984 |
| Range of the constants | 2.659 − 2.827 | −0.168 |

Diffusivity κ/C and effusivity √(κC) of S736, from the mean conductivity and the harmonic heat capacity
| T (K) | κ (W/(m K)) | C (MJ/(m³ K)) | Diffusivity (mm²/s) | Effusivity (W √s/(m² K)) |
| --- | --- | --- | --- | --- |
| 100 | 9.67 | 0.746 | 13.0 | 2690 |
| 300 | 3.19 | 1.78 | 1.80 | 2380 |
| 600 | 2.04 | 2.37 | 0.860 | 2200 |

The modes of S736 at 300 K, with medians weighted by the heat carried as particles
| Median frequency (THz) | Speed (km/s) | Lifetime (ps) | Mean free path (nm) |
| --- | --- | --- | --- |
| 1.5 | 2.37 | 11 | 24 |

Anharmonicity of S736
| T (K) | Width ÷ frequency, capped at 100%, mean by heat capacity | Heat capacity in overdamped modes | Anharmonic share of the rms force |
| --- | --- | --- | --- |
| 100 | 0.5% | 0.0% | 16% |
| 300 | 1.7% | 0.0% | 21% |
| 600 | 3.3% | 0.0% | 27% |

Limits and warnings
The bar is the mean's alone, and covers the mesh and the range of the third-order constants, but those constants weren't tested against DFT for S736. It doesn't cover the harmonic supercell's size, four-phonon scattering, the shift of frequencies with temperature or defects, which may matter more.
A screw axis or glide plane pairs bands on the zone's faces. Where the mesh has points there, their heat can be counted as coherence, so that share may be too high and the particle part too low. The total is hardly affected, but the figures for grains and free paths rest on the particle part.
In S736 a coarser mesh changes the value at 300 K by −11%, so it isn't converged to better than that.
With the force constants interpolated between the supercell's own wave vectors, S736 has imaginary modes down to 0.15i THz, which are left out of any sum that meets them. At q = (1/15, 1/30, −1/10) in the conventional cell's reciprocal axes, interpolation gives 0.15i THz, and a supercell that holds that wave vector gives 0.34 THz. So that mode is an artefact of the interpolation.
No separate long-range electric term is added to the phonons, so the splitting of longitudinal from transverse optical modes is missing at Γ and rough near it.
The values are for a perfect crystal, and assume that the phase survives at each temperature.

Wall time and hardware
The test of anharmonicity, the third-order constants and phono3py's three runs, in the learned potential, for S736 (28 atoms in the cell): 392 s on one H100 and 20 CPU cores, both shared with up to five other calculations.


